# Phonons of TlZnF3 in DFT: KTl2Zn12Ag6Au3F36

Calculated with VASP (r²SCAN+rVV10) and phonopy.

## The displacements

| Run | Atom | Displacement (Å) | Energy above the undisplaced cell (meV) | Restoring force over displacement (eV/Å²) | Electronic steps |
| --- | --- | --- | --- | --- | --- |
| 1 | Zn 1 | 0.0141 0.0141 0.0000 | 1.07 | 9.365 | 11 |
| 2 | Tl 17 | 0.0141 0.0141 0.0000 | −1.46 | 2.971 | 13 |
| 3 | F 33 | 0.0141 0.0141 0.0000 | −0.83 | 5.721 | 10 |
| 4 | Zn 1 | −0.0141 −0.0141 0.0000 | 1.08 | 9.366 | 10 |
| 5 | Tl 17 | −0.0141 −0.0141 0.0000 | −1.46 | 2.976 | 13 |
| 6 | F 33 | −0.0141 −0.0141 0.0000 | −0.85 | 5.710 | 11 |

## The run that the report quotes

```
DAV:   4    -0.130158035494E+04    0.29958E-02   -0.33801E-02  1440   0.222E+00    0.344E-01
DAV:   5    -0.130157770820E+04    0.26467E-02   -0.62014E-03  1440   0.114E+00    0.540E-02
DAV:   6    -0.130157796232E+04   -0.25412E-03   -0.29333E-03  1328   0.336E-01    0.278E-02
DAV:   7    -0.130157796947E+04   -0.71501E-05   -0.29128E-04  1152   0.184E-01    0.166E-02
DAV:   8    -0.130157790358E+04    0.65892E-04   -0.41798E-05  1064   0.103E-01    0.731E-03
DAV:   9    -0.130157785591E+04    0.47663E-04   -0.21148E-05   904   0.603E-02    0.267E-03
DAV:  10    -0.130157785674E+04   -0.82803E-06   -0.10435E-05   728   0.346E-02
   1 F= -.13015779E+04 E0= -.13015779E+04  d E =-.985382E-26
```

```
  FREE ENERGIE OF THE ION-ELECTRON SYSTEM (eV)
  ---------------------------------------------------
  free  energy   TOTEN  =     -1301.57785674 eV

  energy  without entropy=    -1301.57785674  energy(sigma->0) =    -1301.57785674
 POSITION                                       TOTAL-FORCE (eV/Angst)
 -----------------------------------------------------------------------------------
     10.25605      4.10242     -6.15363        -0.006364     -0.035080      0.000000
      6.15363      4.10242      2.05121         0.004105      0.004672      0.000000
     10.25605      4.10242      2.05121         0.000097      0.001739      0.000000
     14.35847      4.10242      2.05121         0.001299     -0.004932     -0.000000
     10.25605      0.00000      2.05121         0.000100      0.001843      0.000000
      6.15363      0.00000     -6.15363         0.004167      0.004518      0.000000
      2.05121      0.00000      2.05121        -0.005549     -0.041393      0.000000
      6.15363      0.00000      2.05121         0.001285     -0.004856      0.000000
     10.25605      4.10242     -2.05121        -0.001680     -0.000105      0.001406
     14.35847      4.10242     -2.05121         0.001937      0.000114      0.002013
     10.25605      4.10242      6.15363        -0.001680     -0.000105     -0.001406
      6.15363      4.10242     -2.05121         0.001937      0.000114     -0.002013
      2.05121      0.00000     -2.05121        -0.001663     -0.000179      0.001411
      6.15363      0.00000     -2.05121         0.001935     -0.000151     -0.002027
     10.25605      0.00000     -2.05121        -0.001663     -0.000179     -0.001411
      6.15363      0.00000      6.15363         0.001935     -0.000151      0.002027
     10.25605      2.05121     -4.10242        -0.005978     -0.005978     -0.000315
      6.15363      2.05121      4.10242         0.002687     -0.001678      0.004729
     10.25605      2.05121      4.10242         0.000122      0.000122     -0.000144
      6.15363      2.05121     -4.10242         0.002729     -0.001663     -0.004800
     10.25605      6.15363     -4.10242        -0.001678      0.002687      0.004729
     14.35847      6.15363     -4.10242         0.003947      0.003947     -0.000019
     10.25605      6.15363      4.10242        -0.001663      0.002729     -0.004800
     14.35847      6.15363      4.10242        -0.000098     -0.000098      0.000104
     10.25605      2.05121      0.00000         0.000122      0.000122      0.000144
     14.35847      2.05121      0.00000         0.002729     -0.001663      0.004800
      2.05121      2.05121      0.00000        -0.005978     -0.005978      0.000315
      6.15363      2.05121      0.00000         0.002687     -0.001678     -0.004729
     10.25605      6.15363      0.00000        -0.001663      0.002729      0.004800
     14.35847      6.15363      0.00000        -0.000098     -0.000098     -0.000104
     18.46089      6.15363      0.00000        -0.001678      0.002687     -0.004729
      6.15363      6.15363      0.00000         0.003947      0.003947      0.000019
      4.10242      2.05121      2.05121        -0.035080     -0.006364     -0.000000
      8.20484      2.05121      2.05121         0.001843      0.000100      0.000000
     12.30726      2.05121      2.05121         0.001739      0.000097      0.000000
      8.20484      2.05121     -6.15363        -0.041393     -0.005549     -0.000000
     12.30726      6.15363     -6.15363         0.004672      0.004105      0.000000
      8.20484      6.15363      2.05121         0.004518      0.004167      0.000000
     12.30726      6.15363      2.05121        -0.004932      0.001299      0.000000
     16.40968      6.15363      2.05121        -0.004856      0.001285      0.000000
     12.30726      2.05121     -2.05121        -0.000105     -0.001680      0.001406
      8.20484      2.05121      6.15363        -0.000179     -0.001663      0.001411
      4.10242      2.05121     -2.05121        -0.000105     -0.001680     -0.001406
      8.20484      2.05121     -2.05121        -0.000179     -0.001663     -0.001411
     12.30726      6.15363     -2.05121         0.000114      0.001937      0.002013
     16.40968      6.15363     -2.05121        -0.000151      0.001935     -0.002027
     12.30726      6.15363      6.15363         0.000114      0.001937     -0.002013
      8.20484      6.15363     -2.05121        -0.000151      0.001935      0.002027
     10.24191      2.03707     -6.15363         0.132454      0.132454      0.000000
      6.15363      2.05121      2.05121        -0.019337      0.001556      0.000000
     10.25605      2.05121      2.05121        -0.001501     -0.001501      0.000000
     14.35847      2.05121      2.05121        -0.019318      0.001622      0.000000
     18.46089      6.15363      2.05121         0.001556     -0.019337      0.000000
     14.35847      6.15363     -6.15363        -0.006776     -0.006776      0.000000
     10.25605      6.15363      2.05121         0.001622     -0.019318      0.000000
     14.35847      6.15363      2.05121         0.003226      0.003226      0.000000
     10.25605      2.05121     -2.05121         0.001572      0.001572     -0.000140
     14.35847      2.05121     -2.05121        -0.001753      0.002698     -0.005007
     10.25605      2.05121      6.15363         0.001572      0.001572      0.000140
      6.15363      2.05121     -2.05121        -0.001753      0.002698      0.005007
     10.25605      6.15363     -2.05121         0.002698     -0.001753     -0.005007
     14.35847      6.15363     -2.05121        -0.002786     -0.002786      0.000036
     18.46089      6.15363     -2.05121         0.002698     -0.001753      0.005007
     14.35847      6.15363      6.15363        -0.002786     -0.002786     -0.000036
     12.30726      4.10242     -4.10242        -0.008610     -0.008610     -0.014893
      8.20484      4.10242      4.10242        -0.002184     -0.002114     -0.000016
     12.30726      4.10242      4.10242         0.000003      0.000003      0.002116
      8.20484      4.10242     -4.10242         0.006461      0.006365     -0.000091
      4.10242      0.00000     -4.10242        -0.002114     -0.002184     -0.000016
      8.20484      0.00000     -4.10242        -0.008645     -0.008645      0.015095
      4.10242      0.00000      4.10242         0.006365      0.006461     -0.000091
      8.20484      0.00000      4.10242        -0.000072     -0.000072     -0.002166
     12.30726      4.10242      0.00000         0.000003      0.000003     -0.002116
     16.40968      4.10242      0.00000         0.006461      0.006365      0.000091
      4.10242      4.10242      0.00000        -0.008610     -0.008610      0.014893
      8.20484      4.10242      0.00000        -0.002184     -0.002114      0.000016
      4.10242      0.00000      0.00000         0.006365      0.006461      0.000091
      8.20484      0.00000      0.00000        -0.000072     -0.000072      0.002166
     12.30726      0.00000      0.00000        -0.002114     -0.002184      0.000016
      0.00000      0.00000      0.00000        -0.008645     -0.008645     -0.015095
 -----------------------------------------------------------------------------------
    total drift:                               -0.000240     -0.000241      0.000000
```

## Frequencies at the wave vectors that the supercell holds, in THz

(0.500, 0.000, 0.500): 1.43 1.72 1.72 3.50 3.57 4.74 4.74 5.68 5.68 6.66 6.66 7.08 8.17 11.16 13.61

(0.000, 0.000, 0.500): 1.45 1.45 2.43 2.91 2.91 4.98 4.98 5.38 5.56 5.56 5.71 9.29 11.32 11.32 11.64

(0.250, −0.250, −0.250): 1.50 1.50 1.81 3.69 3.69 4.33 5.02 5.51 5.51 5.66 5.66 8.17 9.65 9.65 13.91

(0.500, 0.500, 0.500): 1.82 1.82 1.82 3.31 3.31 3.31 5.66 5.66 5.66 6.65 6.65 6.65 7.02 7.02 14.71

Further known sources of error: the mesh of k-points or wave vectors.
